# Excerpts of the DFT runs: Sr4Cu8Si5Se3O24

Calculated with VASP (r²SCAN+rVV10).

The nominal charges in Sr4Cu8Si5Se3O24 are Sr +2, Cu +1, Si +4, Se +4 and O -2.

VASP, the last line of OSZICAR for every state that had DFT:
polymorph S12, state S12, 44 atoms: 1 F= -.47312586E+03 E0= -.47312586E+03  d E =-.878839E-37
    E0 / atoms = -473.12586 / 44 = -10.75286 eV
polymorph S11, state S11, 44 atoms: 1 F= -.47312228E+03 E0= -.47312228E+03  d E =-.180654E-32
    E0 / atoms = -473.12228 / 44 = -10.75278 eV
polymorph S6, state S6, 44 atoms: 1 F= -.47310290E+03 E0= -.47310290E+03  d E =-.305257E-23
    E0 / atoms = -473.10290 / 44 = -10.75234 eV
polymorph S6, state S9, 44 atoms: 1 F= -.47310196E+03 E0= -.47310196E+03  d E =-.566300E-19
    E0 / atoms = -473.10196 / 44 = -10.75232 eV
polymorph S8, state S8, 44 atoms: 1 F= -.47303704E+03 E0= -.47303704E+03  d E =-.650060E-23
    E0 / atoms = -473.03704 / 44 = -10.75084 eV
polymorph F2, state F2-1, 44 atoms: 1 F= -.47301746E+03 E0= -.47301746E+03  d E =-.139988E-15
    E0 / atoms = -473.01746 / 44 = -10.75040 eV
polymorph F3, state F3-1, 44 atoms: 1 F= -.47279845E+03 E0= -.47279845E+03  d E =-.937712E-23
    E0 / atoms = -472.79845 / 44 = -10.74542 eV
polymorph S7, state S7, 44 atoms: 1 F= -.47269076E+03 E0= -.47269076E+03  d E =-.219795E-26
    E0 / atoms = -472.69076 / 44 = -10.74297 eV
polymorph F1, state F1-1, 44 atoms: 1 F= -.47265916E+03 E0= -.47265916E+03  d E =-.553469E-18
    E0 / atoms = -472.65916 / 44 = -10.74225 eV
polymorph S41, state S41, 44 atoms: 1 F= -.47245003E+03 E0= -.47245003E+03  d E =-.471100E-13
    E0 / atoms = -472.45003 / 44 = -10.73750 eV
polymorph F1, state F1-SQS, 44 atoms: 1 F= -.46877926E+03 E0= -.46877926E+03  d E =-.753848E-34
    E0 / atoms = -468.77926 / 44 = -10.65407 eV

VASP's OSZICAR for state S12:
       N       E                     dE             d eps       ncg     rms          rms(c)
DAV:   1    -0.474694880936E+03   -0.47469E+03   -0.16726E+01  7488   0.304E+01    0.245E+01
DAV:   2    -0.473587741941E+03    0.11071E+01   -0.17159E+01  6704   0.477E+01    0.155E+01
DAV:   3    -0.473157235472E+03    0.43051E+00   -0.37574E+00  6376   0.195E+01    0.954E+00
DAV:   4    -0.473247720469E+03   -0.90485E-01   -0.19844E+00  7472   0.163E+01    0.572E+00
DAV:   5    -0.473116471187E+03    0.13125E+00   -0.59859E-01  7168   0.873E+00    0.103E+00
DAV:   6    -0.473121970952E+03   -0.54998E-02   -0.22654E-01  9384   0.294E+00    0.147E+00
DAV:   7    -0.473125731403E+03   -0.37605E-02   -0.50466E-02  7384   0.108E+00    0.117E+00
DAV:   8    -0.473126724697E+03   -0.99329E-03   -0.10780E-02 10080   0.400E-01    0.863E-01
DAV:   9    -0.473126061223E+03    0.66347E-03   -0.32859E-03  8448   0.487E-01    0.515E-01
DAV:  10    -0.473125920005E+03    0.14122E-03   -0.14455E-03  8784   0.401E-01    0.348E-01
DAV:  11    -0.473125944192E+03   -0.24187E-04   -0.80137E-04  9608   0.135E-01    0.340E-01
DAV:  12    -0.473125904523E+03    0.39669E-04   -0.11888E-04  6072   0.834E-02    0.254E-01
DAV:  13    -0.473125867600E+03    0.36923E-04   -0.83367E-05  6680   0.659E-02    0.159E-01
DAV:  14    -0.473125857672E+03    0.99283E-05   -0.57937E-05  5080   0.547E-02
   1 F= -.47312586E+03 E0= -.47312586E+03  d E =-.878839E-37

VASP's OUTCAR for state S12, positions and forces, with the atoms in the order O O O O O O O O O O O O O O O O O O O O O O O O Si Si Si Si Si Cu Cu Cu Cu Cu Cu Cu Cu Se Se Se Sr Sr Sr Sr:
 POSITION                                       TOTAL-FORCE (eV/Angst)
 -----------------------------------------------------------------------------------
      2.03599      2.44722      1.90418         0.005007     -0.001952     -0.012640
      3.34465      0.22445      1.12620         0.007339     -0.003999      0.003203
      3.11235     -0.23495      5.21531        -0.003057     -0.006155      0.006295
      5.59778      0.89518      5.37962         0.002742      0.000254      0.002219
      3.96518      1.43876      3.40126        -0.003430      0.005056      0.013993
      5.03230     -0.97343      3.54623        -0.000466     -0.002107     -0.001833
     -1.12276      1.73307      8.05047        -0.009522      0.001388     -0.014674
      5.00157     -0.80720      7.76567        -0.000276      0.000171     -0.004332
     -0.57706      3.14216      3.23932         0.000343      0.000500      0.001056
     -0.56023      4.40807      0.94621         0.002312      0.004037     -0.000458
      4.54449      0.54084      9.88778         0.011819     -0.000471      0.003244
      4.65840      2.49368      1.20924         0.000719     -0.000944     -0.001680
      3.54302      3.35028      6.70037        -0.002806      0.017816      0.000988
      1.19740      2.08471      6.67394        -0.006933     -0.002389      0.017659
      2.59074      5.59397      0.36177         0.002808     -0.001275      0.003466
      5.03241     -3.24957     10.27019         0.006749     -0.006608     -0.000549
      1.49766      4.30114      5.30896        -0.006567     -0.003000      0.008308
      0.52479      3.04549     10.22022        -0.002104      0.003275     -0.001709
      0.45085     -0.44574      2.59425         0.004671     -0.000422     -0.006320
      4.36571      4.64376      2.56092        -0.000896     -0.002250      0.006080
      0.74233     -2.20415     10.35405        -0.011020      0.016420      0.009177
      1.72313     -0.29567      8.81328        -0.002258      0.003514     -0.017553
     -1.87716      5.60521      4.92513         0.005152      0.001326      0.006479
     -0.97668      4.93683      7.78040        -0.004573     -0.009975     -0.010468
      4.53828      5.97098      3.51602        -0.005475     -0.001307     -0.003422
      4.45886      0.30343      4.45896         0.005173      0.003666     -0.007211
      3.40761      1.65718      1.89336        -0.003606      0.004345     -0.007465
      5.54489      3.61942      2.01043         0.002018      0.001992     -0.004261
      1.84558      3.34542     11.10461         0.001540      0.001079     -0.000773
      1.81409     -0.30287      3.90651        -0.001205     -0.001358      0.000007
      0.26480      1.46109      2.82065        -0.004161      0.000237      0.001759
      2.21926      0.74755     10.27571        -0.002251     -0.002765      0.003418
      4.97177     -1.32239     10.20938        -0.002029     -0.003028      0.000168
      0.92755      2.48592      8.49506        -0.006310     -0.002850     -0.000270
      3.09564      3.91812      8.44882         0.001813      0.002987     -0.003524
      3.99431     -1.80189      6.51778        -0.002522      0.005446     -0.011712
      0.20659     -0.60733     11.19529         0.001102     -0.005790     -0.010120
      4.49832      0.82720      8.17524         0.000886     -0.002260      0.022370
      2.33818      2.81917      5.61238         0.005511     -0.012625     -0.008235
      1.91569     -2.00883      9.09045         0.010701      0.000440      0.021088
      1.54936      4.69397      2.48137        -0.003439     -0.001142     -0.007269
      0.23814     -0.28686      6.74510         0.004616      0.002024      0.003469
     -1.06064      3.34640      5.80472         0.004317     -0.000548      0.004474
      5.27137      2.79260     11.13910        -0.002430     -0.000752     -0.002440
 -----------------------------------------------------------------------------------
    total drift:                               -0.001594      0.012549      0.014941
